# Thermoelectric transport: LiAgH2O2, polymorph S3

The nominal charges in LiAgH2O2 are Li +1, Ag +1, H +1 and O -2.

Seebeck coefficient from the bands alone at 300 K, by net doping, for S3 with a gap of 4.12 eV, in μV/K (VASP, r²SCAN with spin–orbit coupling; BoltzTraP2; ± is the largest change with a tenth of the k-points left out)
| State | Carriers | 10¹⁸ per cm³ | 10¹⁹ | 10²⁰ | 10¹⁹, with the rate following the density of states |
| --- | --- | --- | --- | --- | --- |
| S3 | holes | +682 | +483 ± 2 | +288 | +439 |
| S3 | electrons | −467 | −272 ± 1 | −106 | −224 |

No power factor or zT
Neither is given for holes and electrons, since their scattering wasn't calculated.
